# Phonons of Na2Zn3As2Se in DFT: NaZn2AsSe

Calculated with VASP (r²SCAN+rVV10) and phonopy.

## The displacements

| Run | Atom | Displacement (Å) | Energy above the undisplaced cell (meV) | Restoring force over displacement (eV/Å²) | Electronic steps |
| --- | --- | --- | --- | --- | --- |
| 1 | Na 1 | 0.0034 −0.0058 −0.0188 | 0.39 | 2.053 | 15 |
| 2 | Na 5 | 0.0034 −0.0058 −0.0188 | 0.45 | 2.200 | 15 |
| 3 | Na 9 | 0.0034 −0.0058 −0.0188 | 0.29 | 1.931 | 14 |
| 4 | Zn 17 | 0.0034 −0.0058 −0.0188 | 0.42 | 2.597 | 15 |
| 5 | Zn 21 | 0.0034 −0.0058 −0.0188 | 0.67 | 3.202 | 15 |
| 6 | Zn 33 | 0.0034 −0.0058 −0.0188 | 0.95 | 6.110 | 12 |
| 7 | As 41 | 0.0034 −0.0058 −0.0188 | 1.13 | 7.106 | 15 |
| 8 | As 45 | 0.0034 −0.0058 −0.0188 | 0.57 | 2.593 | 14 |
| 9 | Se 57 | 0.0034 −0.0058 −0.0188 | 1.04 | 4.441 | 15 |
| 10 | Na 9 | −0.0034 0.0058 0.0188 | 0.51 | 2.059 | 14 |
| 11 | Zn 17 | −0.0034 0.0058 0.0188 | 0.53 | 2.050 | 15 |
| 12 | Zn 21 | −0.0034 0.0058 0.0188 | 0.62 | 3.078 | 13 |
| 13 | Zn 33 | −0.0034 0.0058 0.0188 | 1.50 | 6.482 | 12 |
| 14 | As 41 | −0.0034 0.0058 0.0188 | 1.78 | 7.460 | 14 |
| 15 | As 45 | −0.0034 0.0058 0.0188 | 0.45 | 2.599 | 15 |
| 16 | Se 57 | −0.0034 0.0058 0.0188 | 0.73 | 4.447 | 15 |
| 17 | Na 1 | −0.0034 0.0058 0.0188 | 0.39 | 2.053 | 15 |
| 18 | Na 5 | −0.0034 0.0058 0.0188 | 0.44 | 2.201 | 15 |

## The run that the report quotes

```
DAV:   8    -0.638236533641E+03    0.19114E-03   -0.44357E-04  6210   0.511E-01    0.177E-02
DAV:   9    -0.638236485370E+03    0.48271E-04   -0.38763E-04  6720   0.165E-01    0.110E-02
DAV:  10    -0.638236424512E+03    0.60858E-04   -0.52617E-05  5430   0.980E-02    0.454E-03
DAV:  11    -0.638236388998E+03    0.35515E-04   -0.11258E-05  3510   0.313E-02    0.286E-03
DAV:  12    -0.638236379995E+03    0.90026E-05   -0.19055E-06  2910   0.244E-02    0.121E-03
DAV:  13    -0.638236376220E+03    0.37754E-05   -0.48691E-07  2550   0.124E-02    0.525E-04
DAV:  14    -0.638236374840E+03    0.13801E-05   -0.63913E-07  2550   0.681E-03 
   1 F= -.63823637E+03 E0= -.63823637E+03  d E =-.374207E-28
```

```
  FREE ENERGIE OF THE ION-ELECTRON SYSTEM (eV)
  ---------------------------------------------------
  free  energy   TOTEN  =      -638.2363748395 eV

  energy  without entropy=     -638.2363748395  energy(sigma->0) =     -638.23637484
 POSITION                                       TOTAL-FORCE (eV/Angst)
 -----------------------------------------------------------------------------------
     -2.05788     -3.56435      0.00000         0.000061      0.000055     -0.001010
      2.05788     -3.56435      0.00000        -0.000064      0.000039     -0.000990
      0.00000     -7.12871      0.00000         0.000011     -0.000002     -0.000975
      0.00000      0.00000      0.00000        -0.000014     -0.000079     -0.001007
     -2.05788     -3.56435    -11.50483        -0.003249     -0.002440      0.005305
      2.05788     -3.56435    -11.50483         0.001361     -0.001076      0.003537
      0.00000     -7.12871    -11.50483        -0.000109      0.000198      0.001597
      0.00000      0.00000    -11.50483         0.000236      0.006307      0.007032
     -2.05788     -3.56435    -18.73127        -0.000053     -0.000012     -0.005505
      2.05788     -3.56435    -18.73127         0.000050     -0.000025     -0.005516
      0.00000     -7.12871    -18.73127         0.000008     -0.000002     -0.005483
      0.00000      0.00000    -18.73127        -0.000010      0.000055     -0.005490
     -2.05788     -3.56435     -4.27839        -0.000592     -0.000017      0.003356
      2.05788     -3.56435     -4.27839         0.000567     -0.000168      0.003290
      0.00000     -7.12871     -4.27839         0.000214     -0.000356      0.002135
      0.00000      0.00000     -4.27839        -0.000145      0.000474      0.003408
      0.00000    -11.88118    -13.79530        -0.000016      0.000027     -0.011387
      0.00000     -4.75247    -13.79530         0.000014      0.000936     -0.008965
     -2.05788     -8.31683    -13.79530        -0.000785     -0.000508     -0.009015
      2.05788     -8.31683    -13.79530         0.000774     -0.000487     -0.009068
     -2.05788     -5.94059     -2.13576         0.000059     -0.000061      0.000155
      2.05788     -5.94059     -2.13576        -0.000057     -0.000174      0.000060
      0.00000     -9.50494     -2.13576         0.000090      0.000181     -0.000028
      0.00000     -2.37624     -2.13576        -0.000097      0.000111      0.000718
     -2.05788     -5.94059     -9.21436        -0.011843      0.007959      0.007538
      2.05788     -5.94059     -9.21436        -0.015393     -0.006775      0.011965
      0.00000     -9.50494     -9.21436        -0.000857      0.048616      0.016564
      0.00000     -2.37624     -9.21436         0.000365     -0.000635      0.010487
      0.00000    -11.88118    -20.87390         0.000022     -0.000059     -0.000696
      0.00000     -4.75247    -20.87390        -0.000028     -0.000054     -0.000715
     -2.05788     -8.31683    -20.87390        -0.000006      0.000048     -0.000739
      2.05788     -8.31683    -20.87390         0.000008      0.000025     -0.000737
     -2.05788     -5.94059    -15.90101        -0.000580      0.000325     -0.015061
      2.05788     -5.94059    -15.90101         0.000551      0.000270     -0.015074
      0.00000     -9.50494    -15.90101         0.000031     -0.000547     -0.015016
      0.00000     -2.37624    -15.90101        -0.000029      0.000051     -0.013685
      0.00000    -11.88118     -7.10865        -0.000298      0.000505      0.099609
      0.00000     -4.75247     -7.10865         0.000333     -0.002076      0.018050
     -2.05788     -8.31683     -7.10865         0.002259      0.000535      0.018787
      2.05788     -8.31683     -7.10865        -0.002247      0.000908      0.019485
     -0.00337    -11.87534     -9.54681         0.037674     -0.066317     -0.150191
      0.00000     -4.75247     -9.56565        -0.004781      0.000062     -0.024755
     -2.05788     -8.31683     -9.56565        -0.004785      0.008287     -0.024728
      2.05788     -8.31683     -9.56565         0.002328      0.004187     -0.024728
     -2.05788     -5.94059    -20.87089         0.000011     -0.000013      0.004390
      2.05788     -5.94059    -20.87089        -0.000013     -0.000082      0.004408
      0.00000     -9.50494    -20.87089         0.000040      0.000068      0.004402
      0.00000     -2.37624    -20.87089        -0.000037      0.000030      0.004585
     -2.05788     -5.94059    -13.44402        -0.000484      0.000243      0.021554
      2.05788     -5.94059    -13.44402         0.000472      0.000215      0.021480
      0.00000     -9.50494    -13.44402         0.000017     -0.000484      0.021301
      0.00000     -2.37624    -13.44402         0.000006      0.000019      0.018908
      0.00000    -11.88118     -2.13877         0.000084     -0.000081     -0.002324
      0.00000     -4.75247     -2.13877        -0.000116      0.000367     -0.002003
     -2.05788     -8.31683     -2.13877        -0.000424     -0.000076     -0.001886
      2.05788     -8.31683     -2.13877         0.000437     -0.000196     -0.001776
      0.00000    -11.88118    -16.86518        -0.000001      0.000002      0.007761
      0.00000     -4.75247    -16.86518        -0.000018     -0.000615      0.008606
     -2.05788     -8.31683    -16.86518         0.000498      0.000336      0.008541
      2.05788     -8.31683    -16.86518        -0.000495      0.000314      0.008461
     -2.05788     -5.94059     -6.14448         0.005783     -0.003796     -0.002185
      2.05788     -5.94059     -6.14448        -0.007036     -0.004970      0.000092
      0.00000     -9.50494     -6.14448         0.000387      0.010266      0.002418
      0.00000     -2.37624     -6.14448        -0.000092      0.000163     -0.009250
 -----------------------------------------------------------------------------------
    total drift:                                0.000117     -0.000211     -0.000235
```

## Frequencies at the wave vectors that the supercell holds, in THz

(0.500, 0.500, 0.000): 1.35 1.53 1.69 1.75 1.75 1.77 2.00 2.15 2.15 2.21 2.34 2.37 2.42 2.72 2.95 3.08 3.67 3.68 3.83 4.13 4.20 4.28 4.29 4.39 4.42 4.42 4.54 4.55 4.60 4.79 5.01 5.06 5.16 5.17 5.31 5.70 6.20 6.29 6.48 6.65 7.12 7.29 7.33 7.50 7.72 7.77 8.07 8.11

Further known sources of error: the phonons' missing dipole–dipole term.
